# Tests for magnetic moments: Mn2NiHgO6

The nominal charges in Mn2NiHgO6 are Mn +4, Ni +2, Hg +2 and O -2.

Our DFT code, spin-polarised r²SCAN+U with U in eV of Mn 5.75, Ni 5.19, polymorph F1 (state F1-1), seeded moments: free atoms (some lines and columns)
Crystal: 20 atoms, lattice volume = 220.391 Å³
Starting moments: Σ|m| = 16.46 μB on 10 of 20 sites
SCF iter   1: F=-61681.244415 eV  dr2=1.02e2  M=14.105 μB ∫|m|=17.165 μB
SCF iter   2: F=-61759.769430 eV  dr2=9.19e0  M=16.436 μB ∫|m|=19.351 μB
SCF iter   9: F=-61768.333827 eV  dr2=3.19e-2  M=16.000 μB ∫|m|=19.968 μB
SCF iter  16: F=-61768.350756 eV  dr2=3.34e-6  M=16.000 μB ∫|m|=19.725 μB
SCF converged after 16 iterations
Magnetization: 16.0000 μB (112.0000 up, 96.0000 down)
Absolute magnetization: 19.7654 μB (∫|ρ↑−ρ↓|, with the PAW one-centre terms)
E sigma→0 (E₀):  -61768.350756 eV

Our DFT code, spin-polarised r²SCAN+U with U in eV of Mn 5.75, Ni 5.19, polymorph F1 (state F1-1), seeded moments: nominal charges (some lines and columns)
Crystal: 20 atoms, lattice volume = 220.391 Å³
Starting moments: Σ|m| = 15.66 μB on 10 of 20 sites
SCF iter   1: dr2=2.50e1  M=16.000 μB ∫|m|=16.648 μB
SCF iter   2: dr2=4.14e0  M=16.000 μB ∫|m|=16.818 μB
SCF iter  11: F=-61767.495321 eV  dr2=6.67e-1  M=16.000 μB ∫|m|=17.094 μB
SCF iter  21: F=-61768.350702 eV  dr2=5.31e-6  M=16.000 μB ∫|m|=19.716 μB
SCF converged after 21 iterations
Magnetization: 16.0000 μB (112.0000 up, 96.0000 down)
Absolute magnetization: 19.7556 μB (∫|ρ↑−ρ↓|, with the PAW one-centre terms)
E sigma→0 (E₀):  -61768.350702 eV

Our DFT code, spin-polarised r²SCAN+U with U in eV of Mn 5.75, Ni 5.19, polymorph F1 (state F1-1), seeded moments: last state (some lines and columns)
Crystal: 20 atoms, lattice volume = 220.391 Å³
Starting moments: Σ|m| = 16.32 μB on 6 of 20 sites
SCF iter   1: dr2=4.66e1  M=16.000 μB ∫|m|=17.944 μB
SCF iter   2: dr2=4.68e0  M=16.000 μB ∫|m|=18.484 μB
SCF iter   9: dr2=1.05e-3  M=16.000 μB ∫|m|=19.100 μB
SCF iter  17: F=-61768.350767 eV  dr2=3.36e-6  M=16.000 μB ∫|m|=19.709 μB
SCF converged after 17 iterations
Magnetization: 16.0000 μB (112.0000 up, 96.0000 down)
Absolute magnetization: 19.7491 μB (∫|ρ↑−ρ↓|, with the PAW one-centre terms)
E sigma→0 (E₀):  -61768.350767 eV

Our DFT code, spin-polarised r²SCAN+U with U in eV of Mn 5.81, Ni 5.63, polymorph S1, seeded moments: free atoms (some lines and columns)
Crystal: 20 atoms, lattice volume = 210.126 Å³
Starting moments: Σ|m| = 16.2 μB on 8 of 20 sites
SCF iter   1: F=-61691.212125 eV  dr2=8.85e1  M=14.682 μB ∫|m|=17.027 μB
SCF iter   2: F=-61763.290149 eV  dr2=5.06e0  M=16.000 μB ∫|m|=19.128 μB
SCF iter   9: F=-61768.049030 eV  dr2=3.45e-2  M=16.000 μB ∫|m|=20.188 μB
SCF iter  17: F=-61768.089612 eV  dr2=2.30e-6  M=16.000 μB ∫|m|=20.024 μB
SCF converged after 17 iterations
Magnetization: 16.0000 μB (112.0000 up, 96.0000 down)
Absolute magnetization: 20.0539 μB (∫|ρ↑−ρ↓|, with the PAW one-centre terms)
E sigma→0 (E₀):  -61768.089612 eV

Our DFT code, spin-polarised r²SCAN+U with U in eV of Mn 5.81, Ni 5.63, polymorph S1, seeded moments: nominal charges (some lines and columns)
Crystal: 20 atoms, lattice volume = 210.126 Å³
Starting moments: Σ|m| = 15.4 μB on 8 of 20 sites
SCF iter   1: dr2=1.85e1  M=16.000 μB ∫|m|=16.745 μB
SCF iter   2: dr2=3.64e0  M=16.000 μB ∫|m|=16.912 μB
SCF iter  12: F=-61767.451608 eV  dr2=5.32e-1  M=16.000 μB ∫|m|=17.512 μB
SCF iter  23: F=-61768.089504 eV  dr2=1.71e-6  M=16.000 μB ∫|m|=20.017 μB
SCF converged after 23 iterations
Magnetization: 16.0000 μB (112.0000 up, 96.0000 down)
Absolute magnetization: 20.0464 μB (∫|ρ↑−ρ↓|, with the PAW one-centre terms)
E sigma→0 (E₀):  -61768.089504 eV

Our DFT code, spin-polarised r²SCAN+U with U in eV of Mn 5.81, Ni 5.63, polymorph S1, seeded moments: last state (some lines and columns)
Crystal: 20 atoms, lattice volume = 210.126 Å³
Starting moments: Σ|m| = 17.08 μB on 12 of 20 sites
SCF iter   1: dr2=3.57e1  M=16.000 μB ∫|m|=18.404 μB
SCF iter   2: dr2=3.90e0  M=16.000 μB ∫|m|=18.857 μB
SCF iter   9: dr2=5.45e-4  M=16.000 μB ∫|m|=19.382 μB
SCF iter  17: F=-61768.089636 eV  dr2=3.19e-6  M=16.000 μB ∫|m|=20.013 μB
SCF converged after 17 iterations
Magnetization: 16.0000 μB (112.0000 up, 96.0000 down)
Absolute magnetization: 20.0425 μB (∫|ρ↑−ρ↓|, with the PAW one-centre terms)
E sigma→0 (E₀):  -61768.089636 eV

Our DFT code, spin-polarised r²SCAN+U with U in eV of Mn 5.74, Ni 5.21, polymorph S4, seeded moments: free atoms (some lines and columns)
Crystal: 30 atoms, lattice volume = 339.390 Å³
Starting moments: Σ|m| = 24.44 μB on 13 of 30 sites
SCF iter   1: F=-92504.702626 eV  dr2=1.72e2  M=20.592 μB ∫|m|=26.089 μB
SCF iter   2: F=-92635.794725 eV  dr2=1.82e1  M=25.164 μB ∫|m|=29.236 μB
SCF iter  10: F=-92652.501235 eV  dr2=1.78e-2  M=24.000 μB ∫|m|=29.787 μB
SCF iter  18: F=-92652.543657 eV  dr2=2.21e-5  M=24.000 μB ∫|m|=29.369 μB
SCF converged after 18 iterations
Magnetization: 24.0000 μB (168.0000 up, 144.0000 down)
Absolute magnetization: 29.4413 μB (∫|ρ↑−ρ↓|, with the PAW one-centre terms)
E sigma→0 (E₀):  -92652.543657 eV

Our DFT code, spin-polarised r²SCAN+U with U in eV of Mn 5.74, Ni 5.21, polymorph S4, seeded moments: nominal charges (some lines and columns)
Crystal: 30 atoms, lattice volume = 339.390 Å³
Starting moments: Σ|m| = 23.24 μB on 13 of 30 sites
SCF iter   1: dr2=4.23e1  M=24.000 μB ∫|m|=24.961 μB
SCF iter   2: dr2=6.70e0  M=24.000 μB ∫|m|=25.214 μB
SCF iter  11: F=-92651.289589 eV  dr2=9.88e-1  M=24.000 μB ∫|m|=25.589 μB
SCF iter  21: F=-92652.543565 eV  dr2=8.66e-6  M=24.000 μB ∫|m|=29.368 μB
SCF converged after 21 iterations
Magnetization: 24.0000 μB (168.0000 up, 144.0000 down)
Absolute magnetization: 29.4409 μB (∫|ρ↑−ρ↓|, with the PAW one-centre terms)
E sigma→0 (E₀):  -92652.543565 eV

Our DFT code, spin-polarised r²SCAN+U with U in eV of Mn 5.74, Ni 5.21, polymorph S4, seeded moments: last state (some lines and columns)
Crystal: 30 atoms, lattice volume = 339.390 Å³
Starting moments: Σ|m| = 24.37 μB on 9 of 30 sites
SCF iter   1: dr2=7.79e1  M=24.000 μB ∫|m|=26.843 μB
SCF iter   2: dr2=7.63e0  M=24.000 μB ∫|m|=27.574 μB
SCF iter   9: dr2=1.81e-3  M=24.000 μB ∫|m|=28.459 μB
SCF iter  17: F=-92652.543658 eV  dr2=5.04e-6  M=24.000 μB ∫|m|=29.353 μB
SCF converged after 17 iterations
Magnetization: 24.0000 μB (168.0000 up, 144.0000 down)
Absolute magnetization: 29.4256 μB (∫|ρ↑−ρ↓|, with the PAW one-centre terms)
E sigma→0 (E₀):  -92652.543658 eV

Our DFT code, spin-polarised r²SCAN+U with U in eV of Mn 5.74, Ni 5.19, polymorph F2 (state F2-1), seeded moments: free atoms (some lines and columns)
Crystal: 60 atoms, lattice volume = 677.974 Å³
Starting moments: Σ|m| = 48.9 μB on 26 of 60 sites
SCF iter   1: F=-184999.562091 eV  dr2=3.54e2  M=41.156 μB ∫|m|=52.184 μB
SCF iter   2: F=-185270.995371 eV  dr2=3.70e1  M=50.287 μB ∫|m|=58.540 μB
SCF iter  11: F=-185304.902114 eV  dr2=5.22e-3  M=48.000 μB ∫|m|=59.580 μB
SCF iter  20: F=-185304.959949 eV  dr2=8.18e-6  M=48.000 μB ∫|m|=58.880 μB
SCF converged after 20 iterations
Magnetization: 48.0000 μB (336.0000 up, 288.0000 down)
Absolute magnetization: 59.0238 μB (∫|ρ↑−ρ↓|, with the PAW one-centre terms)
E sigma→0 (E₀):  -185304.959949 eV

Our DFT code, spin-polarised r²SCAN+U with U in eV of Mn 5.74, Ni 5.19, polymorph F2 (state F2-1), seeded moments: nominal charges (some lines and columns)
Crystal: 60 atoms, lattice volume = 677.974 Å³
Starting moments: Σ|m| = 46.5 μB on 26 of 60 sites
SCF iter   1: dr2=8.50e1  M=48.000 μB ∫|m|=49.976 μB
SCF iter   2: dr2=1.35e1  M=48.000 μB ∫|m|=50.484 μB
SCF iter  11: F=-185302.452911 eV  dr2=1.99e0  M=48.000 μB ∫|m|=51.252 μB
SCF iter  21: F=-185304.959769 eV  dr2=1.69e-5  M=48.000 μB ∫|m|=58.864 μB
SCF converged after 21 iterations
Magnetization: 48.0000 μB (336.0000 up, 288.0000 down)
Absolute magnetization: 59.0076 μB (∫|ρ↑−ρ↓|, with the PAW one-centre terms)
E sigma→0 (E₀):  -185304.959769 eV

Our DFT code, spin-polarised r²SCAN+U with U in eV of Mn 5.74, Ni 5.19, polymorph F2 (state F2-1), seeded moments: last state (some lines and columns)
Crystal: 60 atoms, lattice volume = 677.974 Å³
Starting moments: Σ|m| = 49.11 μB on 21 of 60 sites
SCF iter   1: dr2=1.57e2  M=48.000 μB ∫|m|=53.917 μB
SCF iter   2: dr2=1.53e1  M=48.000 μB ∫|m|=55.346 μB
SCF iter  10: F=-185304.891613 eV  dr2=3.86e-3  M=48.000 μB ∫|m|=57.042 μB
SCF iter  18: F=-185304.959971 eV  dr2=3.16e-6  M=48.000 μB ∫|m|=58.858 μB
SCF converged after 18 iterations
Magnetization: 48.0000 μB (336.0000 up, 288.0000 down)
Absolute magnetization: 59.0021 μB (∫|ρ↑−ρ↓|, with the PAW one-centre terms)
E sigma→0 (E₀):  -185304.959971 eV

Our DFT code, spin-polarised r²SCAN+U with U in eV of Mn 5.75, Ni 5.22, polymorph S5, seeded moments: free atoms (some lines and columns)
Crystal: 20 atoms, lattice volume = 250.944 Å³
Starting moments: Σ|m| = 16.4 μB on 10 of 20 sites
SCF iter   1: F=-61685.750291 eV  dr2=9.80e1  M=14.765 μB ∫|m|=17.387 μB
SCF iter   2: F=-61762.985484 eV  dr2=7.07e0  M=16.000 μB ∫|m|=19.238 μB
SCF iter   9: F=-61768.562530 eV  dr2=9.74e-3  M=16.000 μB ∫|m|=19.942 μB
SCF iter  16: F=-61768.569690 eV  dr2=4.71e-6  M=16.000 μB ∫|m|=19.738 μB
SCF converged after 16 iterations
Magnetization: 16.0000 μB (112.0000 up, 96.0000 down)
Absolute magnetization: 19.7864 μB (∫|ρ↑−ρ↓|, with the PAW one-centre terms)
E sigma→0 (E₀):  -61768.569690 eV

Our DFT code, spin-polarised r²SCAN+U with U in eV of Mn 5.75, Ni 5.22, polymorph S5, seeded moments: nominal charges (some lines and columns)
Crystal: 20 atoms, lattice volume = 250.944 Å³
Starting moments: Σ|m| = 15.6 μB on 10 of 20 sites
SCF iter   1: dr2=2.89e1  M=16.000 μB ∫|m|=16.755 μB
SCF iter   2: dr2=4.68e0  M=16.000 μB ∫|m|=16.879 μB
SCF iter  11: F=-61767.725457 eV  dr2=6.75e-1  M=16.000 μB ∫|m|=17.127 μB
SCF iter  21: F=-61768.569672 eV  dr2=5.09e-6  M=16.000 μB ∫|m|=19.729 μB
SCF converged after 21 iterations
Magnetization: 16.0000 μB (112.0000 up, 96.0000 down)
Absolute magnetization: 19.7778 μB (∫|ρ↑−ρ↓|, with the PAW one-centre terms)
E sigma→0 (E₀):  -61768.569672 eV

Our DFT code, spin-polarised r²SCAN+U with U in eV of Mn 5.75, Ni 5.22, polymorph S5, seeded moments: last state (some lines and columns)
Crystal: 20 atoms, lattice volume = 250.944 Å³
Starting moments: Σ|m| = 16.5 μB on 8 of 20 sites
SCF iter   1: dr2=5.31e1  M=16.000 μB ∫|m|=18.195 μB
SCF iter   2: dr2=5.42e0  M=16.000 μB ∫|m|=18.580 μB
SCF iter   9: dr2=6.58e-4  M=16.000 μB ∫|m|=19.077 μB
SCF iter  17: F=-61768.569688 eV  dr2=3.49e-6  M=16.000 μB ∫|m|=19.720 μB
SCF converged after 17 iterations
Magnetization: 16.0000 μB (112.0000 up, 96.0000 down)
Absolute magnetization: 19.7684 μB (∫|ρ↑−ρ↓|, with the PAW one-centre terms)
E sigma→0 (E₀):  -61768.569688 eV

Our DFT code, spin-polarised r²SCAN+U with U in eV of Mn 5.79, Ni 5.61, polymorph S9, seeded moments: free atoms (some lines and columns)
Crystal: 40 atoms, lattice volume = 420.593 Å³
Starting moments: Σ|m| = 33.2 μB on 24 of 40 sites
SCF iter   1: F=-123378.687501 eV  dr2=1.81e2  M=29.795 μB ∫|m|=34.148 μB
SCF iter   2: F=-123526.361630 eV  dr2=1.01e1  M=32.000 μB ∫|m|=38.098 μB
SCF iter   9: F=-123535.857188 eV  dr2=7.92e-2  M=32.000 μB ∫|m|=40.200 μB
SCF iter  17: F=-123535.942465 eV  dr2=4.57e-6  M=32.000 μB ∫|m|=39.880 μB
SCF converged after 17 iterations
Magnetization: 32.0000 μB (224.0000 up, 192.0000 down)
Absolute magnetization: 39.9411 μB (∫|ρ↑−ρ↓|, with the PAW one-centre terms)
E sigma→0 (E₀):  -123535.942465 eV

Our DFT code, spin-polarised r²SCAN+U with U in eV of Mn 5.79, Ni 5.61, polymorph S9, seeded moments: nominal charges (some lines and columns)
Crystal: 40 atoms, lattice volume = 420.593 Å³
Starting moments: Σ|m| = 31.6 μB on 24 of 40 sites
SCF iter   1: dr2=3.85e1  M=32.000 μB ∫|m|=33.434 μB
SCF iter   2: dr2=7.28e0  M=32.000 μB ∫|m|=33.749 μB
SCF iter  14: F=-123535.713144 eV  dr2=8.63e-2  M=32.000 μB ∫|m|=37.262 μB
SCF iter  26: F=-123535.942513 eV  dr2=1.95e-6  M=32.000 μB ∫|m|=39.872 μB
SCF converged after 26 iterations
Magnetization: 32.0000 μB (224.0000 up, 192.0000 down)
Absolute magnetization: 39.9324 μB (∫|ρ↑−ρ↓|, with the PAW one-centre terms)
E sigma→0 (E₀):  -123535.942513 eV

Our DFT code, spin-polarised r²SCAN+U with U in eV of Mn 5.79, Ni 5.61, polymorph S9, seeded moments: last state (some lines and columns)
Crystal: 40 atoms, lattice volume = 420.593 Å³
Starting moments: Σ|m| = 33.68 μB on 20 of 40 sites
SCF iter   1: dr2=7.32e1  M=32.000 μB ∫|m|=36.552 μB
SCF iter   2: dr2=7.87e0  M=32.000 μB ∫|m|=37.520 μB
SCF iter   9: dr2=1.00e-3  M=32.000 μB ∫|m|=38.629 μB
SCF iter  17: F=-123535.942531 eV  dr2=6.50e-6  M=32.000 μB ∫|m|=39.857 μB
SCF converged after 17 iterations
Magnetization: 32.0000 μB (224.0000 up, 192.0000 down)
Absolute magnetization: 39.9180 μB (∫|ρ↑−ρ↓|, with the PAW one-centre terms)
E sigma→0 (E₀):  -123535.942531 eV
